# A search for hops corrected by DFT for S1: Ba5Mg4Br18

Its self-consistent runs
| Program | Functional | Cutoff (eV) | Cell | Å³/atom | k-points | Energy (eV) | Pressure (GPa) | Largest force (eV/Å) |
| --- | --- | --- | --- | --- | --- | --- | --- | --- |
| VASP | r2scan+rvv10 (charge -2) | 600 | Ba9Mg8Br36 | 32.379 | 1 | −854.64346 | 1.124 | 0.0869 |
| VASP | r2scan+rvv10 (charge -2) | 600 | Ba9Mg8Br36 | 32.379 | 1 | −854.67105 | 1.257 | 0.0211 |
| VASP | r2scan+rvv10 (charge -2) | 600 | Ba9Mg8Br36 | 32.379 | 1 | −854.62191 | 1.156 | 0.1132 |
| VASP | r2scan+rvv10 (charge -2) | 600 | Ba9Mg8Br36 | 32.379 | 1 | −854.65092 | 1.286 | 0.0205 |
| VASP | r2scan+rvv10 (charge -2) | 600 | Ba9Mg8Br36 | 32.379 | 1 | −854.59285 | 1.037 | 0.1520 |
| VASP | r2scan+rvv10 (charge -2) | 600 | Ba9Mg8Br36 | 32.379 | 1 | −854.63242 | 1.221 | 0.0665 |
| VASP | r2scan+rvv10 (charge -2) | 600 | Ba9Mg8Br36 | 32.379 | 1 | −853.19493 | 1.476 | 0.1571 |
| VASP | r2scan+rvv10 (charge -2) | 600 | Ba9Mg8Br36 | 32.379 | 1 | −853.23280 | 1.633 | 0.0324 |
| VASP | r2scan+rvv10 (charge -2) | 600 | Ba9Mg8Br36 | 32.379 | 1 | −853.33830 | 1.568 | 0.1400 |
| VASP | r2scan+rvv10 (charge -2) | 600 | Ba9Mg8Br36 | 32.379 | 1 | −853.37714 | 1.690 | 0.0308 |
| VASP | r2scan+rvv10 (charge -2) | 600 | Ba9Mg8Br36 | 32.379 | 1 | −853.05513 | 1.584 | 0.2413 |
| VASP | r2scan+rvv10 (charge -2) | 600 | Ba9Mg8Br36 | 32.379 | 1 | −853.11229 | 1.754 | 0.0396 |
| VASP | r2scan+rvv10 (charge -2) | 600 | Ba9Mg8Br36 | 32.379 | 1 | −852.95863 | 1.293 | 0.1484 |
| VASP | r2scan+rvv10 (charge -2) | 600 | Ba9Mg8Br36 | 32.379 | 1 | −853.00082 | 1.434 | 0.0284 |
| VASP | r2scan+rvv10 (charge -2) | 600 | Ba9Mg8Br36 | 32.379 | 1 | −853.21725 | 1.346 | 0.1843 |
| VASP | r2scan+rvv10 (charge -2) | 600 | Ba9Mg8Br36 | 32.379 | 1 | −853.26487 | 1.528 | 0.1011 |
| VASP | r2scan+rvv10 (charge -2) | 600 | Ba9Mg8Br36 | 32.379 | 1 | −853.24011 | 1.509 | 0.1187 |
| VASP | r2scan+rvv10 (charge -2) | 600 | Ba9Mg8Br36 | 32.379 | 1 | −853.24534 | 1.561 | 0.1060 |
